# Searches of neighbouring compositions: CaCu5P4O16

DFT here is VASP in r²SCAN+rVV10. “The potential” is a learned interatomic potential.

Ca2CuP2O8, as DFT relaxed it:
P-1; a 4.705, b 5.686, c 6.614, α 78.5, β 87.6, γ 72.4
Ca 2i 0.196 0.187 0.171
Cu 1h 0.500 0.500 0.500
P 2i 0.877 0.783 0.296
O 2i 0.802 0.221 0.659
O 2i 0.867 0.585 0.172
O 2i 0.730 0.045 0.162
O 2i 0.721 0.736 0.504
Ca has 7 O at 2.32–2.74 Å; Cu has 4 O at 1.93–1.94 Å; P has 4 O at 1.53–1.55 Å.

The relaxation of Ca2CuP2O8 on the coarser k-mesh, printed by the script:
step   energy/eV  volume/Å³  force/(eV/Å)  pressure/GPa  cycles
   1  -132.92995    166.366        0.2419         0.212      19
   2  -132.92441    163.052        0.2265         1.411      13
   3  -132.93628    165.252        0.0105         0.034      17

VASP's OSZICAR for Ca2CuP2O8, on the final 5×5×4 k-mesh:
       N       E                     dE             d eps       ncg     rms          rms(c)
DAV:   1     0.150263119822E+04    0.15026E+04   -0.44513E+04 12852   0.166E+03
DAV:   2     0.769223087049E+02   -0.14257E+04   -0.13575E+04 17612   0.770E+02
DAV:   3    -0.164632662628E+03   -0.24155E+03   -0.23444E+03 22177   0.303E+02
DAV:   4    -0.180134261034E+03   -0.15502E+02   -0.15292E+02 21520   0.982E+01
DAV:   5    -0.180875935826E+03   -0.74167E+00   -0.73385E+00 21880   0.190E+01
DAV:   6    -0.180929735401E+03   -0.53800E-01   -0.53520E-01 22352   0.542E+00    0.274E+01
DAV:   7    -0.137248335069E+03    0.43681E+02   -0.37252E+01 20824   0.390E+01    0.256E+01
DAV:   8    -0.134068172802E+03    0.31802E+01   -0.73037E+00 22568   0.204E+01    0.191E+01
DAV:   9    -0.132789082779E+03    0.12791E+01   -0.52870E+00 20744   0.167E+01    0.113E+01
DAV:  10    -0.132965546622E+03   -0.17646E+00   -0.14242E+00 24144   0.993E+00    0.365E+00
DAV:  11    -0.132953284635E+03    0.12262E-01   -0.29597E-01 17712   0.612E+00    0.254E+00
DAV:  12    -0.132927108824E+03    0.26176E-01   -0.18074E-01 22224   0.366E+00    0.114E+00
DAV:  13    -0.132934444580E+03   -0.73358E-02   -0.24724E-02 18336   0.113E+00    0.477E-01
DAV:  14    -0.132935836095E+03   -0.13915E-02   -0.34248E-03 20256   0.773E-01    0.210E-01
DAV:  15    -0.132936179790E+03   -0.34369E-03   -0.10881E-03 22248   0.290E-01    0.118E-01
DAV:  16    -0.132936208657E+03   -0.28867E-04   -0.40265E-04 19352   0.162E-01    0.564E-02
DAV:  17    -0.132936239677E+03   -0.31020E-04   -0.23760E-05 17176   0.589E-02    0.244E-02
DAV:  18    -0.132936240645E+03   -0.96865E-06   -0.95137E-06 13312   0.337E-02
   1 F= -.13293624E+03 E0= -.13293624E+03  d E =-.239295E-29  mag=     1.0000

CaCuPO4, as DFT relaxed it:
P21/c; a 6.014, b 10.110, c 6.378, α 90.0, β 115.6, γ 90.0
Ca 4e 0.243 0.408 0.251
Cu 4e 0.753 0.246 0.986
P 4e 0.255 0.396 0.749
O 4e 0.383 0.017 0.140
O 4e 0.072 0.195 0.051
O 4e 0.122 0.026 0.364
O 4e 0.440 0.200 0.432
Ca has 7 O at 2.32–2.74 Å; Cu has 2 O at 1.85 Å; P has 4 O at 1.52–1.56 Å.

The relaxation of CaCuPO4 on the coarser k-mesh, printed by the script:
step   energy/eV  volume/Å³  force/(eV/Å)  pressure/GPa  cycles
   1  -285.59877    354.348        0.3454        -0.368      10
   2  -285.61039    347.298        0.3525         0.879      13
   3  -285.62537     349.63        0.0198        -0.191      14

VASP's OSZICAR for CaCuPO4, on the final 4×4×3 k-mesh:
       N       E                     dE             d eps       ncg     rms          rms(c)
DAV:   1    -0.285712104540E+03   -0.28571E+03   -0.60952E+00  7296   0.177E+01    0.528E+00
DAV:   2    -0.285675940000E+03    0.36165E-01   -0.20956E+00  7528   0.121E+01    0.350E+00
DAV:   3    -0.285627785268E+03    0.48155E-01   -0.33272E-01  8072   0.504E+00    0.193E+00
DAV:   4    -0.285630271202E+03   -0.24859E-02   -0.53849E-02  9496   0.113E+00    0.121E+00
DAV:   5    -0.285630412447E+03   -0.14124E-03   -0.65628E-03  8472   0.595E-01    0.208E-01
DAV:   6    -0.285630337567E+03    0.74879E-04   -0.11384E-03  7944   0.248E-01    0.549E-02
DAV:   7    -0.285630343432E+03   -0.58645E-05   -0.51630E-04  9832   0.144E-01    0.340E-02
DAV:   8    -0.285630340159E+03    0.32727E-05   -0.77592E-05  7584   0.760E-02
   1 F= -.28563034E+03 E0= -.28563034E+03  d E =-.105694E-29

CaCu3P2O8, as DFT relaxed it:
P-1; a 6.056, b 6.181, c 9.642, α 75.4, β 80.4, γ 82.2
Ca 2i 0.056 0.124 0.215
Cu 2i 0.810 0.681 0.510
Cu 2i 0.376 0.215 0.828
Cu 2i 0.552 0.377 0.148
P 2i 0.163 0.687 0.121
P 2i 0.304 0.801 0.503
O 2i 0.861 0.356 0.519
O 2i 0.709 0.212 0.335
O 2i 0.780 0.958 0.576
O 2i 0.836 0.306 0.039
O 2i 0.930 0.778 0.186
O 2i 0.766 0.556 0.797
O 2i 0.324 0.851 0.139
O 2i 0.537 0.733 0.430
Ca has 6 O at 2.30–2.46 Å; Cu has 2 to 4 O at 1.87–2.14 Å; P has 4 O at 1.52–1.56 Å.

The relaxation of CaCu3P2O8 on the coarser k-mesh, printed by the script:
step   energy/eV  volume/Å³  force/(eV/Å)  pressure/GPa  cycles
   1  -270.21415    349.118        0.5054        -0.192      21
   2  -270.24331    342.871        0.5033         0.693      16
   3  -270.29377    342.271        0.1684         0.164      16
   4  -270.29759    342.227        0.0806        -0.039      14
   5  -270.30326    342.608         0.029        -0.027      14

VASP's OSZICAR for CaCu3P2O8, on the final 6×6×4 k-mesh:
       N       E                     dE             d eps       ncg     rms          rms(c)
DAV:   1     0.304522554257E+04    0.30452E+04   -0.10516E+05 41400   0.179E+03
DAV:   2     0.177146259586E+03   -0.28681E+04   -0.26908E+04 52288   0.783E+02
DAV:   3    -0.326644996583E+03   -0.50379E+03   -0.48514E+03 71544   0.300E+02
DAV:   4    -0.363536172516E+03   -0.36891E+02   -0.36020E+02 68632   0.105E+02
DAV:   5    -0.365695586701E+03   -0.21594E+01   -0.21275E+01 72808   0.222E+01
DAV:   6    -0.365844100311E+03   -0.14851E+00   -0.14736E+00 71360   0.638E+00    0.417E+01
DAV:   7    -0.277347499819E+03    0.88497E+02   -0.91554E+01 63776   0.580E+01    0.425E+01
DAV:   8    -0.273307827510E+03    0.40397E+01   -0.14013E+01 67304   0.207E+01    0.307E+01
DAV:   9    -0.270339542591E+03    0.29683E+01   -0.12694E+01 63624   0.236E+01    0.172E+01
DAV:  10    -0.270099767247E+03    0.23978E+00   -0.39999E+00 65296   0.186E+01    0.115E+01
DAV:  11    -0.270298794355E+03   -0.19903E+00   -0.19974E+00 79128   0.925E+00    0.812E+00
DAV:  12    -0.270300596589E+03   -0.18022E-02   -0.70092E-01 55000   0.829E+00    0.270E+00
DAV:  13    -0.270317305041E+03   -0.16708E-01   -0.33498E-01 65168   0.493E+00    0.137E+00
DAV:  14    -0.270313758187E+03    0.35469E-02   -0.56511E-02 57920   0.255E+00    0.680E-01
DAV:  15    -0.270315843652E+03   -0.20855E-02   -0.31275E-02 63600   0.123E+00    0.620E-01
DAV:  16    -0.270316027322E+03   -0.18367E-03   -0.84927E-03 55032   0.952E-01    0.210E-01
DAV:  17    -0.270316735897E+03   -0.70857E-03   -0.41656E-03 68112   0.313E-01    0.124E-01
DAV:  18    -0.270316762534E+03   -0.26638E-04   -0.44360E-04 57360   0.220E-01    0.724E-02
DAV:  19    -0.270316765451E+03   -0.29171E-05   -0.19712E-04 57944   0.114E-01    0.271E-02
DAV:  20    -0.270316777720E+03   -0.12268E-04   -0.91284E-05 58584   0.603E-02    0.251E-02
DAV:  21    -0.270316776767E+03    0.95279E-06   -0.17821E-05 32904   0.475E-02
   1 F= -.27031678E+03 E0= -.27030586E+03  d E =-.218368E-01  mag=     2.0002

Cu, as DFT relaxed it:
Fm-3m; a 3.561, b 3.561, c 3.561, α 90.0, β 90.0, γ 90.0
Cu 4a 0.000 0.000 0.000
Cu has 12 neighbours at 2.52 Å.

The relaxation of Cu on the coarser k-mesh, printed by the script:
step  energy/eV  volume/Å³  force/(eV/Å)  pressure/GPa  cycles
   1  -10.55191     11.454             0        -2.731       8
   2  -10.55364     11.261             0        -0.175      11
   3  -10.54622     11.261             0         0.395       8
   4  -10.54627     11.286             0        -0.132      12

VASP's OSZICAR for Cu, on the final 16×16×16 k-mesh:
       N       E                     dE             d eps       ncg     rms          rms(c)
DAV:   1    -0.106254154828E+02   -0.10625E+02   -0.66552E-01  6004   0.853E+00    0.321E+00
DAV:   2    -0.105714252997E+02    0.53990E-01   -0.10028E+00  7188   0.109E+01    0.164E+00
DAV:   3    -0.105464818891E+02    0.24943E-01   -0.16833E-01  7212   0.416E+00    0.105E-01
DAV:   4    -0.105470210591E+02   -0.53917E-03   -0.15921E-03  7096   0.243E-01    0.528E-02
DAV:   5    -0.105470347715E+02   -0.13712E-04   -0.20643E-05  6572   0.570E-02    0.272E-02
DAV:   6    -0.105470245210E+02    0.10250E-04   -0.45986E-05  7136   0.574E-02    0.409E-03
DAV:   7    -0.105470248408E+02   -0.31983E-06   -0.86348E-07  6920   0.887E-03    0.235E-03
DAV:   8    -0.105470249001E+02   -0.59231E-07   -0.22248E-08  4140   0.131E-03
   1 F= -.10547025E+02 E0= -.10546271E+02  d E =-.150812E-02

Cu2P2O7, as DFT relaxed it:
C2/c; a 6.921, b 8.090, c 9.130, α 90.0, β 109.9, γ 90.0
Cu 8f 0.520 0.813 0.993
P 8f 0.803 0.009 0.295
O 8f 0.825 0.850 0.383
O 8f 0.777 0.158 0.387
O 4e 0.500 0.450 0.750
O 8f 0.624 0.000 0.639
Cu has 4 O at 1.91–1.98 Å; P has 4 O at 1.50–1.58 Å.

The relaxation of Cu2P2O7 on the coarser k-mesh, printed by the script:
step   energy/eV  volume/Å³  force/(eV/Å)  pressure/GPa  cycles
   1  -198.85788    246.678        0.5744        -1.793      20
   2  -198.89946    241.763         0.577        -0.762      14
   3  -198.94705    240.254        0.1137        -0.346      14
   4   -198.9459    239.637        0.0938         0.639      15
   5  -198.95059    240.406        0.0296        -0.105      13

VASP's OSZICAR for Cu2P2O7, on the final 5×5×3 k-mesh:
       N       E                     dE             d eps       ncg     rms          rms(c)
DAV:   1     0.199804139515E+04    0.19980E+04   -0.82476E+04  9800   0.176E+03
DAV:   2     0.154995720021E+02   -0.19825E+04   -0.18185E+04 13086   0.823E+02
DAV:   3    -0.256370570139E+03   -0.27187E+03   -0.26437E+03 15576   0.264E+02
DAV:   4    -0.268702488516E+03   -0.12332E+02   -0.12101E+02 15752   0.679E+01
DAV:   5    -0.269195853693E+03   -0.49337E+00   -0.48824E+00 16048   0.131E+01
DAV:   6    -0.269222171533E+03   -0.26318E-01   -0.26161E-01 15458   0.300E+00    0.353E+01
DAV:   7    -0.203449429344E+03    0.65773E+02   -0.60838E+01 15840   0.529E+01    0.382E+01
DAV:   8    -0.200844390606E+03    0.26050E+01   -0.91028E+00 17048   0.180E+01    0.304E+01
DAV:   9    -0.198763903404E+03    0.20805E+01   -0.70944E+00 16272   0.176E+01    0.146E+01
DAV:  10    -0.198984541454E+03   -0.22064E+00   -0.26105E+00 16848   0.968E+00    0.462E+00
DAV:  11    -0.198950478468E+03    0.34063E-01   -0.38801E-01 12968   0.670E+00    0.207E+00
DAV:  12    -0.198943427267E+03    0.70512E-02   -0.16452E-01 14560   0.285E+00    0.104E+00
DAV:  13    -0.198949835064E+03   -0.64078E-02   -0.14961E-02 12428   0.105E+00    0.481E-01
DAV:  14    -0.198950262232E+03   -0.42717E-03   -0.21277E-03 16024   0.306E-01    0.354E-01
DAV:  15    -0.198950692596E+03   -0.43036E-03   -0.43075E-04 16142   0.165E-01    0.226E-01
DAV:  16    -0.198950824304E+03   -0.13171E-03   -0.17711E-04 12680   0.122E-01    0.656E-02
DAV:  17    -0.198950850961E+03   -0.26656E-04   -0.23145E-05 10084   0.340E-02    0.184E-02
DAV:  18    -0.198950851060E+03   -0.99048E-07   -0.11395E-05  8024   0.263E-02
   1 F= -.19895085E+03 E0= -.19895085E+03  d E =-.411728E-12  mag=     4.0000

Cu4P2O9, as DFT relaxed it:
Pnma; a 8.072, b 6.196, c 13.418, α 90.0, β 90.0, γ 90.0
Cu 4c 0.643 0.750 0.557
Cu 4c 0.929 0.750 0.413
Cu 8d 0.144 0.003 0.158
P 4c 0.157 0.250 0.918
P 4c 0.998 0.250 0.343
O 4c 0.697 0.750 0.412
O 8d 0.389 0.453 0.153
O 4c 0.400 0.750 0.744
O 8d 0.406 0.544 0.364
O 4c 0.379 0.750 0.930
O 4c 0.342 0.250 0.921
O 4c 0.092 0.250 0.028
Cu has 4 or 5 O at 1.85–2.15 Å; P has 4 O at 1.49–1.56 Å.

The relaxation of Cu4P2O9 on the coarser k-mesh, printed by the script:
step   energy/eV  volume/Å³  force/(eV/Å)  pressure/GPa  cycles
   1  -540.79889    690.104        0.7061        -2.021      21
   2  -541.16237    683.074        0.4887        -1.453      14
   3  -541.34149    673.185        0.1514        -0.361      15
   4  -541.32762    668.091        0.1491         0.473      14
   5  -541.35946    670.804        0.0262         0.117      14
   6  -541.36073    671.131        0.0099          0.01      14

VASP's OSZICAR for Cu4P2O9, on the final 4×3×2 k-mesh:
       N       E                     dE             d eps       ncg     rms          rms(c)
DAV:   1     0.611148958964E+04    0.61115E+04   -0.23977E+05 13690   0.188E+03
DAV:   2     0.244651414634E+03   -0.58668E+04   -0.54356E+04 16860   0.837E+02
DAV:   3    -0.683540989739E+03   -0.92819E+03   -0.88525E+03 22790   0.293E+02
DAV:   4    -0.742150241022E+03   -0.58609E+02   -0.57124E+02 21710   0.866E+01
DAV:   5    -0.746028558722E+03   -0.38783E+01   -0.38275E+01 24410   0.211E+01
DAV:   6    -0.746205806133E+03   -0.17725E+00   -0.17541E+00 19430   0.487E+00    0.645E+01
DAV:   7    -0.551281068202E+03    0.19492E+03   -0.22707E+02 20240   0.702E+01    0.743E+01
DAV:   8    -0.547763536483E+03    0.35175E+01   -0.32952E+01 22320   0.189E+01    0.620E+01
DAV:   9    -0.542565522796E+03    0.51980E+01   -0.14838E+01 19790   0.166E+01    0.364E+01
DAV:  10    -0.541212498977E+03    0.13530E+01   -0.99436E+00 25150   0.147E+01    0.178E+01
DAV:  11    -0.541468224892E+03   -0.25573E+00   -0.22690E+00 21420   0.687E+00    0.517E+00
DAV:  12    -0.541415199426E+03    0.53025E-01   -0.64659E-01 17680   0.569E+00    0.293E+00
DAV:  13    -0.541409502150E+03    0.56973E-02   -0.24632E-01 22000   0.176E+00    0.183E+00
DAV:  14    -0.541417861509E+03   -0.83594E-02   -0.20176E-02 20570   0.787E-01    0.105E+00
DAV:  15    -0.541420270786E+03   -0.24093E-02   -0.10968E-02 22970   0.421E-01    0.563E-01
DAV:  16    -0.541421298595E+03   -0.10278E-02   -0.20913E-03 20730   0.248E-01    0.244E-01
DAV:  17    -0.541421514778E+03   -0.21618E-03   -0.79456E-04 22070   0.100E-01    0.133E-01
DAV:  18    -0.541421636964E+03   -0.12219E-03   -0.60861E-05 13740   0.743E-02    0.499E-02
DAV:  19    -0.541421673967E+03   -0.37002E-04   -0.96078E-05 14550   0.448E-02    0.331E-02
DAV:  20    -0.541421673790E+03    0.17667E-06   -0.19079E-05  9720   0.305E-02
   1 F= -.54142167E+03 E0= -.54142167E+03  d E =-.885208E-13  mag=    16.0000

The lowest states of the two searches for Cu3P2O8, in the potential:
group  atoms  Å³/atom  meV/atom
P-1       13    10.70       0.0
P-1       13    10.70       0.0
P21/c     26    10.69       5.2
P21/c     26    10.69       5.2
P21/c     26    10.38       6.1
P21/c     26    10.38       6.1
P21/c     26    10.65      20.5
P21/c     26    10.65      20.5
P-1       13    11.03      21.4
P21/c     26    10.91      23.4
P21/c     26    10.91      23.4
P-1       26    11.78      24.7

The lowest of them:
P-1; a 4.836, b 5.270, c 6.166, α 72.2, β 86.9, γ 68.6
Cu 2i 0.776 0.223 0.317
Cu 1d 0.500 0.000 0.000
P 2i 0.141 0.648 0.222
O 2i 0.269 0.774 0.994
O 2i 0.124 0.852 0.364
O 2i 0.346 0.347 0.342
O 2i 0.169 0.346 0.829
Cu has 4 or 5 O at 1.91–2.28 Å; P has 4 O at 1.51–1.56 Å.

The lowest states of the two searches for Ca3Cu3P4O16, in the potential:
group  atoms  Å³/atom  meV/atom
P1        26    12.34       0.0
P1        26    12.34       0.0
P-1       52    12.45       1.6
P1        52    12.42       2.6
P1        26    12.38       3.0
P1        26    12.38       3.0
P-1       52    12.41       5.0
P1        26    12.38       6.7
P-1       52    12.48       7.1
P1        26    12.40       9.4
P-1       52    12.51       9.7
P1        52    12.41      11.4

The lowest of them:
P1; a 4.754, b 5.659, c 12.992, α 77.5, β 84.9, γ 70.1
Ca 0.185 0.265 0.909
Ca 0.202 0.791 0.417
Ca 0.799 0.732 0.086
Cu 0.518 0.725 0.746
Cu 0.756 0.145 0.589
Cu 0.502 0.252 0.257
P 0.143 0.548 0.646
P 0.873 0.461 0.363
P 0.871 0.934 0.844
P 0.119 0.073 0.148
O 0.802 0.055 0.172
O 0.276 0.023 0.253
O 0.272 0.870 0.081
O 0.841 0.504 0.669
O 0.190 0.941 0.821
O 0.298 0.497 0.752
O 0.726 0.695 0.412
O 0.722 0.134 0.912
O 0.725 0.482 0.258
O 0.341 0.381 0.572
O 0.198 0.454 0.337
O 0.860 0.212 0.438
O 0.119 0.331 0.083
O 0.102 0.830 0.590
O 0.855 0.676 0.906
O 0.704 0.988 0.739
Ca has 6 or 7 O at 2.27–2.74 Å (uncounted ones from 2.79); Cu has 4 O at 1.90–1.98 Å; P has 4 O at 1.52–1.56 Å.

The lowest states of the two searches for Ca2CuP2O8, in the potential:
group  atoms  Å³/atom  meV/atom
P-1       13    12.80       0.0
P-1       13    12.80       0.0
P-1       13    12.70      11.8
P-1       13    12.70      11.8
C2/m      13    12.68      11.9
C2/m      13    12.68      11.9
P21/c     26    13.18      18.2
P21/c     26    13.18      18.2
P1        26    13.04      18.4
Cc        26    12.67      20.2
Cc        26    12.67      20.2
P-1       26    12.97      25.0

The lowest of them:
P-1; a 4.730, b 5.713, c 6.610, α 78.2, β 87.4, γ 72.1
Ca 2i 0.196 0.185 0.172
Cu 1h 0.500 0.500 0.500
P 2i 0.876 0.783 0.296
O 2i 0.805 0.221 0.656
O 2i 0.871 0.585 0.173
O 2i 0.730 0.043 0.162
O 2i 0.718 0.736 0.503
Ca has 7 O at 2.33–2.74 Å; Cu has 4 O at 1.94 Å; P has 4 O at 1.53–1.54 Å.

The lowest states of the two searches for Ca5CuP4O16, in the potential:
group  atoms  Å³/atom  meV/atom
Cc        52    12.68       0.0
P-1       52    12.47       1.5
P-1       52    12.47       1.5
P1        52    12.41       3.3
P1        52    12.41       3.3
P-1       52    12.51       4.6
P-1       52    12.51       4.6
P-1       52    12.42       5.8
P-1       52    12.42       5.8
P1        52    12.40       6.2
P1        52    12.63       7.2
P1        52    12.63       7.2

The lowest of them:
Cc; a 11.156, b 21.320, c 6.233, α 90.0, β 117.2, γ 90.0
Ca 4a 0.872 0.075 0.846
Ca 4a 0.618 0.426 0.142
Ca 4a 0.726 0.299 0.745
Ca 4a 0.785 0.204 0.257
Ca 4a 0.490 0.041 0.734
Cu 4a 0.004 0.351 0.744
P 4a 0.749 0.063 0.281
P 4a 0.734 0.438 0.697
P 4a 0.003 0.319 0.245
P 4a 0.007 0.210 0.757
O 4a 0.697 0.112 0.404
O 4a 0.375 0.467 0.986
O 4a 0.708 0.403 0.887
O 4a 0.102 0.033 0.000
O 4a 0.143 0.488 0.648
O 4a 0.336 0.009 0.324
O 4a 0.285 0.402 0.604
O 4a 0.995 0.170 0.951
O 4a 0.878 0.279 0.135
O 4a 0.491 0.334 0.052
O 4a 0.783 0.391 0.567
O 4a 0.998 0.365 0.435
O 4a 0.131 0.281 0.359
O 4a 0.503 0.136 0.549
O 4a 0.400 0.237 0.156
O 4a 0.642 0.256 0.365
Ca has 6 or 7 O at 2.23–2.67 Å; Cu has 4 O at 1.92–2.15 Å; P has 4 O at 1.51–1.56 Å.

The lowest states of the two searches for CaCuPO4, in the potential:
group  atoms  Å³/atom  meV/atom
P21/c     28    12.65       0.0
P21/c     28    12.66       0.0
C2/c      14    12.66       0.0
C2/c      14    12.66       0.0
P21/c     28    12.34       8.0
P21/c     28    12.33       8.0
Pnma      28    12.34       8.1
Pnma      28    12.34       8.1
C2/c      14    12.39       9.4
C2/c      14    12.39       9.4
P-1       14    13.15      12.9
P-1       14    13.15      12.9

The lowest of them:
P21/c; a 6.029, b 10.095, c 6.426, α 90.0, β 115.0, γ 90.0
Ca 4e 0.243 0.910 0.752
Cu 4e 0.753 0.745 0.488
P 4e 0.255 0.894 0.250
O 4e 0.384 0.519 0.640
O 4e 0.072 0.696 0.557
O 4e 0.125 0.527 0.866
O 4e 0.437 0.703 0.928
Ca has 7 O at 2.33–2.78 Å; Cu has 2 O at 1.85 Å; P has 4 O at 1.52–1.56 Å.

The lowest states of the two searches for Cu3PO4, in the potential:
group  atoms  Å³/atom  meV/atom
C2/c      16    12.54       0.0
C2/c      16    12.54       0.0
C2/c      16    11.74       2.0
C2/c      16    11.74       2.0
P-1       16    12.14       3.4
P-1       16    12.14       3.4
P-1       16    12.84       4.3
P-1       16    12.72       5.0
P-1       16    11.58       5.5
C2/c      16    11.06       7.0
C2/c      16    11.06       7.0
P-1       16    12.30       7.3

The lowest of them:
C2/c; a 9.368, b 7.933, c 5.994, α 90.0, β 115.7, γ 90.0
Cu 4e 0.000 0.221 0.750
Cu 8f 0.274 0.430 0.851
P 4e 0.000 0.322 0.250
O 8f 0.859 0.426 0.079
O 8f 0.045 0.204 0.084
Cu has 2 O at 1.86–1.89 Å; P has 4 O at 1.52–1.55 Å.

The lowest states of the two searches for Cu2PO4, in the potential:
group  atoms  Å³/atom  meV/atom
P-1       28    11.56       0.0
P-1       28    11.56       0.0
C2/c      14    11.32       0.7
C2/c      14    11.32       0.7
P-1       28    10.94       4.4
P-1       28    11.04      10.5
P21/c     28    12.28      12.0
P21/c     28    12.29      12.0
P1        28    11.72      14.1
P1        28    11.52      15.8
P1        28    11.52      15.8
P1        28    11.52      20.5

The lowest of them:
P-1; a 5.995, b 6.139, c 9.324, α 73.9, β 83.5, γ 79.7
Cu 2i 0.806 0.666 0.039
Cu 2i 0.973 0.889 0.274
Cu 2i 0.453 0.631 0.362
Cu 2i 0.566 0.819 0.656
P 2i 0.120 0.701 0.616
P 2i 0.285 0.809 0.002
O 2i 0.804 0.948 0.097
O 2i 0.764 0.539 0.302
O 2i 0.132 0.647 0.977
O 2i 0.146 0.719 0.446
O 2i 0.877 0.749 0.675
O 2i 0.526 0.739 0.949
O 2i 0.259 0.814 0.166
O 2i 0.246 0.888 0.643
Cu has 2 to 4 O at 1.85–2.20 Å; P has 4 O at 1.50–1.57 Å.

The lowest states of the two searches for CaCu3P2O8, in the potential:
group  atoms  Å³/atom  meV/atom
P-1       28    12.47       0.0
C2        14    11.95       4.8
C2        14    11.96       4.8
P-1       56    11.96       8.7
P-1       28    11.87       8.7
P1        28    12.63      13.1
P1        28    11.55      13.2
P-1       28    11.33      20.7
P-1       14    11.93      23.4
C2        14    11.92      24.1
P1        28    11.55      25.0
P21       28    12.86      26.7

The lowest of them:
P-1; a 6.069, b 6.169, c 9.795, α 75.8, β 81.2, γ 81.7
Ca 2i 0.060 0.124 0.211
Cu 2i 0.809 0.680 0.512
Cu 2i 0.370 0.210 0.832
Cu 2i 0.552 0.360 0.155
P 2i 0.167 0.686 0.119
P 2i 0.298 0.804 0.506
O 2i 0.864 0.357 0.517
O 2i 0.722 0.201 0.337
O 2i 0.785 0.958 0.577
O 2i 0.834 0.305 0.038
O 2i 0.936 0.779 0.183
O 2i 0.765 0.557 0.800
O 2i 0.328 0.846 0.139
O 2i 0.531 0.732 0.441
Ca has 6 O at 2.27–2.45 Å; Cu has 2 to 4 O at 1.87–2.15 Å; P has 4 O at 1.52–1.57 Å.

The lowest states of the two searches for Cu4P2O7, in the potential:
group  atoms  Å³/atom  meV/atom
P-1       26    12.46       0.0
P-1       26    13.24       3.7
P-1       26    12.99       3.8
P-1       26    12.23       4.6
P-1       26    12.13       4.6
P-1       26    12.13       4.7
Cm        39    13.04       5.2
P-1       26    12.48       7.0
P-1       26    12.47       7.0
C2/c      26    12.64       9.1
C2/c      26    12.64       9.1
P-1       26    12.81       9.1

The lowest of them:
P-1; a 6.169, b 7.602, c 7.655, α 114.0, β 97.7, γ 90.8
Cu 2i 0.378 0.358 0.082
Cu 2i 0.178 0.117 0.226
Cu 2i 0.304 0.358 0.658
Cu 2i 0.092 0.627 0.903
P 2i 0.196 0.714 0.325
P 2i 0.315 0.946 0.744
O 2i 0.160 0.789 0.170
O 2i 0.346 0.163 0.831
O 2i 0.247 0.903 0.517
O 2i 0.610 0.411 0.686
O 2i 0.997 0.599 0.338
O 2i 0.481 0.157 0.240
O 2i 0.127 0.862 0.802
Cu has 2 or 3 O at 1.87–2.24 Å; P has 4 O at 1.50–1.62 Å.
